# A search for the first reaction for S1: GdTlSnS4

Its self-consistent runs, the preliminary ones and those for corrections included. Energies and band edges depend on the cutoff and k-points, and different programs and functionals share no zero
| Program | Functional | Cutoff (eV) | Cell | Å³/atom | k-points | Energy (eV) | Pressure (GPa) | Largest force (eV/Å) |
| --- | --- | --- | --- | --- | --- | --- | --- | --- |
| VASP | r2scan+rvv10 (spin) | 500 | Sn1S2 | 24.405 | 12 | −41.48978 |  | 0.0023 |
| VASP | r2scan+rvv10 | 600 | Sn1S2 | 23.222 | 12 | −41.50571 | −0.036 | 0.0010 |
| VASP | r2scan+rvv10 | 600 | Sn1S2 | 23.222 | 40 | −41.52366 | −0.042 | 0.0206 |
| VASP | r2scan+rvv10 (spin) | 500 | Gd1Tl1S2 | 26.816 | 8 | −115.31315 |  | 0.0099 |
| VASP | r2scan+rvv10 (spin) | 600 | Gd1Tl1S2 | 26.364 | 8 | −115.31267 | 0.009 | 0.0003 |
| VASP | r2scan+rvv10 (spin) | 500 | Gd2Tl2S4 | 26.364 | 13 | −230.63573 |  | 0.0075 |
| VASP | r2scan+rvv10 (spin) | 500 | Gd1Tl1S2 | 26.364 | 10 | −115.31484 |  | 0.0019 |
| VASP | r2scan+rvv10 (spin) | 500 | Gd1Tl1S2 | 26.364 | 8 | −115.31919 |  | 0.0108 |
| VASP | r2scan+rvv10 (spin) | 500 | Gd2Tl2S4 | 26.364 | 5 | −230.63756 |  | 0.0075 |
| VASP | r2scan+rvv10 (spin) | 500 | Gd1Tl1S2 | 26.364 | 10 | −115.31837 |  | 0.0066 |
| VASP | r2scan+rvv10 (spin) | 500 | Gd2Tl2S4 | 26.364 | 21 | −230.63597 |  | 0.0062 |
| VASP | r2scan+rvv10 (spin) | 500 | Gd1Tl1S2 | 26.364 | 20 | −115.31458 |  | 0.0015 |
| VASP | r2scan+rvv10 (spin) | 600 | Gd1Tl1S2 | 26.364 | 32 | −115.33182 | −0.057 | 0.0052 |
| VASP | r2scan+rvv10 (spin) | 500 | Sn8S12 | 24.824 | 6 | −298.78657 |  | 0.0761 |
| VASP | r2scan+rvv10 | 600 | Sn8S12 | 23.795 | 5 | −298.92117 | −0.024 | 0.0138 |
| VASP | r2scan+rvv10 | 600 | Sn8S12 | 23.795 | 16 | −298.89820 | 0.014 | 0.0191 |
| VASP | r2scan+rvv10 (spin) | 500 | Sn4S4 | 25.515 | 10 | −132.72158 |  | 0.0252 |
| VASP | r2scan+rvv10 | 600 | Sn4S4 | 24.642 | 8 | −132.74426 | 0.032 | 0.0032 |
| VASP | r2scan+rvv10 | 600 | Sn4S4 | 24.642 | 27 | −132.76721 | 0.040 | 0.0613 |
| VASP | r2scan+rvv10 (spin) | 500 | Tl2Gd2Si2S8 | 25.642 | 8 | −284.71169 |  | 0.0903 |
| VASP | r2scan+rvv10 (spin) | 600 | Tl2Gd2Si2S8 | 24.435 | 6 | −284.81429 | −0.024 | 0.0061 |
| VASP | r2scan+rvv10 (spin) | 500 | Tl2Gd2Si2S8 | 24.435 | 8 | −284.78953 |  | 0.0107 |
| VASP | r2scan+rvv10 (spin) | 500 | Tl2Gd2Si2S8 | 24.435 | 8 | −284.78896 |  | 0.0102 |
| VASP | r2scan+rvv10 (spin) | 500 | Tl4Gd4Si4S16 | 24.435 | 4 | −569.57923 |  | 0.0104 |
| VASP | r2scan+rvv10 (spin) | 500 | Tl2Gd2Si2S8 | 24.435 | 8 | −284.78973 |  | 0.0102 |
| VASP | r2scan+rvv10 (spin) | 600 | Tl2Gd2Si2S8 | 24.435 | 22 | −284.82348 | 0.004 | 0.0084 |
